# Phonons of S4 in DFT: Sn2B2OF8

Calculated with VASP (r²SCAN+rVV10) and phonopy.

## The displacements

| Run | Atom | Displacement (Å) | Energy above the undisplaced cell (meV) | Restoring force over displacement (eV/Å²) | Electronic steps |
| --- | --- | --- | --- | --- | --- |
| 1 | B 1 | −0.0147 −0.0136 −0.0002 | 7.06 | 35.225 | 11 |
| 2 | B 1 | −0.0147 0.0135 −0.0003 | 6.42 | 31.970 | 12 |
| 3 | B 1 | −0.0015 −0.0003 −0.0199 | 6.75 | 33.230 | 12 |
| 4 | B 4 | −0.0147 −0.0136 −0.0002 | 6.61 | 33.282 | 12 |
| 5 | B 4 | −0.0147 0.0135 −0.0003 | 7.41 | 36.654 | 13 |
| 6 | B 4 | −0.0015 −0.0003 −0.0199 | 6.53 | 32.355 | 12 |
| 7 | B 7 | −0.0147 −0.0136 −0.0002 | 6.81 | 33.723 | 12 |
| 8 | B 7 | −0.0147 0.0135 −0.0003 | 6.43 | 31.523 | 12 |
| 9 | B 7 | −0.0015 −0.0003 −0.0199 | 6.89 | 34.535 | 12 |
| 10 | B 10 | −0.0147 −0.0136 −0.0002 | 6.74 | 33.845 | 11 |
| 11 | B 10 | −0.0147 0.0135 −0.0003 | 7.14 | 35.854 | 11 |
| 12 | B 10 | −0.0015 −0.0003 −0.0199 | 6.52 | 32.360 | 13 |
| 13 | O 13 | −0.0147 −0.0136 −0.0002 | 5.68 | 29.025 | 10 |
| 14 | O 13 | −0.0147 0.0135 −0.0003 | 3.06 | 15.904 | 12 |
| 15 | O 13 | −0.0015 −0.0003 −0.0199 | 6.76 | 34.577 | 13 |
| 16 | O 16 | −0.0147 −0.0136 −0.0002 | 5.44 | 28.376 | 12 |
| 17 | O 16 | −0.0147 0.0135 −0.0003 | 3.07 | 16.051 | 13 |
| 18 | O 16 | −0.0015 −0.0003 −0.0199 | 6.64 | 34.952 | 13 |
| 19 | F 19 | −0.0147 −0.0136 −0.0002 | 1.88 | 9.786 | 10 |
| 20 | F 19 | −0.0147 0.0135 −0.0003 | 2.05 | 11.115 | 11 |
| 21 | F 19 | −0.0015 −0.0003 −0.0199 | 3.27 | 14.540 | 11 |
| 22 | F 22 | −0.0147 −0.0136 −0.0002 | 1.60 | 8.056 | 10 |
| 23 | F 22 | −0.0147 0.0135 −0.0003 | 2.66 | 12.733 | 12 |
| 24 | F 22 | −0.0015 −0.0003 −0.0199 | 2.86 | 14.273 | 12 |
| 25 | F 25 | −0.0147 −0.0136 −0.0002 | 1.13 | 5.387 | 12 |
| 26 | F 25 | −0.0147 0.0135 −0.0003 | 1.24 | 5.690 | 12 |
| 27 | F 25 | −0.0015 −0.0003 −0.0199 | 1.38 | 6.846 | 11 |
| 28 | F 28 | −0.0147 −0.0136 −0.0002 | 1.28 | 5.047 | 11 |
| 29 | F 28 | −0.0147 0.0135 −0.0003 | 1.07 | 5.500 | 12 |
| 30 | F 28 | −0.0015 −0.0003 −0.0199 | 1.12 | 5.171 | 11 |
| 31 | F 31 | −0.0147 −0.0136 −0.0002 | 4.79 | 23.381 | 12 |
| 32 | F 31 | −0.0147 0.0135 −0.0003 | 1.28 | 5.886 | 11 |
| 33 | F 31 | −0.0015 −0.0003 −0.0199 | 1.35 | 6.490 | 12 |
| 34 | F 34 | −0.0147 −0.0136 −0.0002 | 2.49 | 12.495 | 10 |
| 35 | F 34 | −0.0147 0.0135 −0.0003 | 2.31 | 11.452 | 13 |
| 36 | F 34 | −0.0015 −0.0003 −0.0199 | 3.03 | 15.610 | 10 |
| 37 | F 37 | −0.0147 −0.0136 −0.0002 | 2.75 | 14.013 | 11 |
| 38 | F 37 | −0.0147 0.0135 −0.0003 | 3.70 | 18.340 | 12 |
| 39 | F 37 | −0.0015 −0.0003 −0.0199 | 1.92 | 10.755 | 12 |
| 40 | F 40 | −0.0147 −0.0136 −0.0002 | 1.16 | 5.907 | 12 |
| 41 | F 40 | −0.0147 0.0135 −0.0003 | 5.00 | 25.025 | 11 |
| 42 | F 40 | −0.0015 −0.0003 −0.0199 | 1.25 | 6.955 | 11 |
| 43 | F 43 | −0.0147 −0.0136 −0.0002 | 2.02 | 10.217 | 13 |
| 44 | F 43 | −0.0147 0.0135 −0.0003 | 1.77 | 10.615 | 10 |
| 45 | F 43 | −0.0015 −0.0003 −0.0199 | 3.19 | 14.779 | 12 |
| 46 | F 46 | −0.0147 −0.0136 −0.0002 | 1.49 | 8.117 | 10 |
| 47 | F 46 | −0.0147 0.0135 −0.0003 | 2.81 | 14.060 | 12 |
| 48 | F 46 | −0.0015 −0.0003 −0.0199 | 3.72 | 16.671 | 11 |
| 49 | F 49 | −0.0147 −0.0136 −0.0002 | 1.27 | 6.723 | 12 |
| 50 | F 49 | −0.0147 0.0135 −0.0003 | 0.82 | 4.357 | 10 |
| 51 | F 49 | −0.0015 −0.0003 −0.0199 | 1.17 | 6.540 | 12 |
| 52 | F 52 | −0.0147 −0.0136 −0.0002 | 1.10 | 4.864 | 12 |
| 53 | F 52 | −0.0147 0.0135 −0.0003 | 1.14 | 6.989 | 11 |
| 54 | F 52 | −0.0015 −0.0003 −0.0199 | 1.12 | 5.154 | 12 |
| 55 | F 55 | −0.0147 −0.0136 −0.0002 | 5.05 | 24.331 | 11 |
| 56 | F 55 | −0.0147 0.0135 −0.0003 | 1.34 | 6.296 | 12 |
| 57 | F 55 | −0.0015 −0.0003 −0.0199 | 1.31 | 6.601 | 12 |
| 58 | F 58 | −0.0147 −0.0136 −0.0002 | 2.53 | 12.630 | 13 |
| 59 | F 58 | −0.0147 0.0135 −0.0003 | 2.05 | 10.679 | 12 |
| 60 | F 58 | −0.0015 −0.0003 −0.0199 | 2.87 | 15.242 | 12 |
| 61 | F 61 | −0.0147 −0.0136 −0.0002 | 2.70 | 13.419 | 12 |
| 62 | F 61 | −0.0147 0.0135 −0.0003 | 3.74 | 17.021 | 12 |
| 63 | F 61 | −0.0015 −0.0003 −0.0199 | 1.92 | 10.410 | 12 |
| 64 | F 64 | −0.0147 −0.0136 −0.0002 | 1.09 | 5.967 | 13 |
| 65 | F 64 | −0.0147 0.0135 −0.0003 | 4.97 | 24.190 | 11 |
| 66 | F 64 | −0.0015 −0.0003 −0.0199 | 1.23 | 6.736 | 11 |
| 67 | Sn 67 | −0.0147 −0.0136 −0.0002 | 1.25 | 5.942 | 10 |
| 68 | Sn 67 | −0.0147 0.0135 −0.0003 | 2.18 | 10.496 | 10 |
| 69 | Sn 67 | −0.0015 −0.0003 −0.0199 | 1.68 | 8.159 | 11 |
| 70 | Sn 70 | −0.0147 −0.0136 −0.0002 | 0.80 | 4.950 | 10 |
| 71 | Sn 70 | −0.0147 0.0135 −0.0003 | 1.26 | 7.292 | 14 |
| 72 | Sn 70 | −0.0015 −0.0003 −0.0199 | 1.67 | 8.169 | 12 |
| 73 | Sn 73 | −0.0147 −0.0136 −0.0002 | 1.42 | 6.783 | 11 |
| 74 | Sn 73 | −0.0147 0.0135 −0.0003 | 2.26 | 10.905 | 10 |
| 75 | Sn 73 | −0.0015 −0.0003 −0.0199 | 1.58 | 7.723 | 12 |
| 76 | Sn 76 | −0.0147 −0.0136 −0.0002 | 1.56 | 7.061 | 11 |
| 77 | Sn 76 | −0.0147 0.0135 −0.0003 | 1.22 | 5.692 | 12 |
| 78 | Sn 76 | −0.0015 −0.0003 −0.0199 | 1.79 | 9.195 | 12 |
| 79 | B 1 | 0.0147 0.0136 0.0002 | 6.90 | 34.600 | 12 |
| 80 | B 1 | 0.0147 −0.0135 0.0003 | 6.45 | 32.384 | 12 |
| 81 | B 1 | 0.0015 0.0003 0.0199 | 6.58 | 33.387 | 11 |
| 82 | B 4 | 0.0147 0.0136 0.0002 | 6.21 | 30.843 | 12 |
| 83 | B 4 | 0.0147 −0.0135 0.0003 | 6.67 | 33.804 | 12 |
| 84 | B 4 | 0.0015 0.0003 0.0199 | 6.66 | 33.638 | 12 |
| 85 | B 7 | 0.0147 0.0136 0.0002 | 6.59 | 33.255 | 12 |
| 86 | B 7 | 0.0147 −0.0135 0.0003 | 6.26 | 31.908 | 12 |
| 87 | B 7 | 0.0015 0.0003 0.0199 | 6.98 | 34.817 | 13 |
| 88 | B 10 | 0.0147 0.0136 0.0002 | 6.33 | 31.486 | 11 |
| 89 | B 10 | 0.0147 −0.0135 0.0003 | 6.62 | 32.931 | 11 |
| 90 | B 10 | 0.0015 0.0003 0.0199 | 6.66 | 33.536 | 12 |
| 91 | O 13 | 0.0147 0.0136 0.0002 | 6.18 | 30.202 | 12 |
| 92 | O 13 | 0.0147 −0.0135 0.0003 | 3.33 | 16.001 | 12 |
| 93 | O 13 | 0.0015 0.0003 0.0199 | 6.66 | 32.522 | 12 |
| 94 | O 16 | 0.0147 0.0136 0.0002 | 6.12 | 29.473 | 12 |
| 95 | O 16 | 0.0147 −0.0135 0.0003 | 3.39 | 16.205 | 11 |
| 96 | O 16 | 0.0015 0.0003 0.0199 | 6.95 | 32.946 | 10 |
| 97 | F 19 | 0.0147 0.0136 0.0002 | 2.01 | 9.543 | 12 |
| 98 | F 19 | 0.0147 −0.0135 0.0003 | 2.32 | 10.679 | 12 |
| 99 | F 19 | 0.0015 0.0003 0.0199 | 2.75 | 15.591 | 13 |
| 100 | F 22 | 0.0147 0.0136 0.0002 | 1.61 | 8.017 | 12 |
| 101 | F 22 | 0.0147 −0.0135 0.0003 | 2.58 | 13.473 | 11 |
| 102 | F 22 | 0.0015 0.0003 0.0199 | 2.67 | 13.403 | 10 |
| 103 | F 25 | 0.0147 0.0136 0.0002 | 1.00 | 5.235 | 12 |
| 104 | F 25 | 0.0147 −0.0135 0.0003 | 0.98 | 5.458 | 12 |
| 105 | F 25 | 0.0015 0.0003 0.0199 | 1.31 | 6.566 | 12 |
| 106 | F 28 | 0.0147 0.0136 0.0002 | 0.79 | 5.292 | 11 |
| 107 | F 28 | 0.0147 −0.0135 0.0003 | 1.20 | 5.720 | 11 |
| 108 | F 28 | 0.0015 0.0003 0.0199 | 1.01 | 5.383 | 12 |
| 109 | F 31 | 0.0147 0.0136 0.0002 | 5.15 | 26.303 | 12 |
| 110 | F 31 | 0.0147 −0.0135 0.0003 | 1.07 | 5.739 | 12 |
| 111 | F 31 | 0.0015 0.0003 0.0199 | 1.29 | 6.616 | 10 |
| 112 | F 34 | 0.0147 0.0136 0.0002 | 2.43 | 12.026 | 10 |
| 113 | F 34 | 0.0147 −0.0135 0.0003 | 2.36 | 11.959 | 11 |
| 114 | F 34 | 0.0015 0.0003 0.0199 | 3.34 | 16.319 | 12 |
| 115 | F 37 | 0.0147 0.0136 0.0002 | 2.77 | 13.505 | 11 |
| 116 | F 37 | 0.0147 −0.0135 0.0003 | 3.43 | 17.293 | 11 |
| 117 | F 37 | 0.0015 0.0003 0.0199 | 2.35 | 10.506 | 13 |
| 118 | F 40 | 0.0147 0.0136 0.0002 | 1.20 | 5.883 | 11 |
| 119 | F 40 | 0.0147 −0.0135 0.0003 | 5.66 | 28.269 | 12 |
| 120 | F 40 | 0.0015 0.0003 0.0199 | 1.55 | 6.940 | 12 |
| 121 | F 43 | 0.0147 0.0136 0.0002 | 2.02 | 9.924 | 12 |
| 122 | F 43 | 0.0147 −0.0135 0.0003 | 2.41 | 10.237 | 11 |
| 123 | F 43 | 0.0015 0.0003 0.0199 | 2.94 | 15.844 | 12 |
| 124 | F 46 | 0.0147 0.0136 0.0002 | 1.73 | 7.929 | 12 |
| 125 | F 46 | 0.0147 −0.0135 0.0003 | 3.00 | 14.846 | 12 |
| 126 | F 46 | 0.0015 0.0003 0.0199 | 2.73 | 15.577 | 13 |
| 127 | F 49 | 0.0147 0.0136 0.0002 | 1.43 | 6.824 | 12 |
| 128 | F 49 | 0.0147 −0.0135 0.0003 | 0.92 | 4.331 | 13 |
| 129 | F 49 | 0.0015 0.0003 0.0199 | 1.38 | 6.219 | 12 |
| 130 | F 52 | 0.0147 0.0136 0.0002 | 0.84 | 4.873 | 12 |
| 131 | F 52 | 0.0147 −0.0135 0.0003 | 1.68 | 7.187 | 12 |
| 132 | F 52 | 0.0015 0.0003 0.0199 | 0.99 | 5.435 | 13 |
| 133 | F 55 | 0.0147 0.0136 0.0002 | 5.25 | 27.132 | 12 |
| 134 | F 55 | 0.0147 −0.0135 0.0003 | 1.15 | 6.083 | 11 |
| 135 | F 55 | 0.0015 0.0003 0.0199 | 1.33 | 6.531 | 13 |
| 136 | F 58 | 0.0147 0.0136 0.0002 | 2.42 | 12.205 | 13 |
| 137 | F 58 | 0.0147 −0.0135 0.0003 | 2.32 | 11.074 | 10 |
| 138 | F 58 | 0.0015 0.0003 0.0199 | 3.40 | 16.139 | 13 |
| 139 | F 61 | 0.0147 0.0136 0.0002 | 2.56 | 12.915 | 11 |
| 140 | F 61 | 0.0147 −0.0135 0.0003 | 2.88 | 15.987 | 12 |
| 141 | F 61 | 0.0015 0.0003 0.0199 | 2.19 | 10.182 | 13 |
| 142 | F 64 | 0.0147 0.0136 0.0002 | 1.25 | 5.757 | 12 |
| 143 | F 64 | 0.0147 −0.0135 0.0003 | 5.30 | 27.239 | 11 |
| 144 | F 64 | 0.0015 0.0003 0.0199 | 1.47 | 6.656 | 12 |
| 145 | Sn 67 | 0.0147 0.0136 0.0002 | 1.22 | 6.291 | 12 |
| 146 | Sn 67 | 0.0147 −0.0135 0.0003 | 1.85 | 9.634 | 12 |
| 147 | Sn 67 | 0.0015 0.0003 0.0199 | 1.69 | 8.540 | 12 |
| 148 | Sn 70 | 0.0147 0.0136 0.0002 | 1.15 | 4.677 | 11 |
| 149 | Sn 70 | 0.0147 −0.0135 0.0003 | 1.70 | 7.588 | 12 |
| 150 | Sn 70 | 0.0015 0.0003 0.0199 | 1.46 | 7.371 | 12 |
| 151 | Sn 73 | 0.0147 0.0136 0.0002 | 1.28 | 6.731 | 11 |
| 152 | Sn 73 | 0.0147 −0.0135 0.0003 | 1.96 | 9.960 | 11 |
| 153 | Sn 73 | 0.0015 0.0003 0.0199 | 1.56 | 8.068 | 10 |
| 154 | Sn 76 | 0.0147 0.0136 0.0002 | 1.14 | 6.492 | 12 |
| 155 | Sn 76 | 0.0147 −0.0135 0.0003 | 1.06 | 5.769 | 12 |
| 156 | Sn 76 | 0.0015 0.0003 0.0199 | 1.74 | 8.575 | 13 |

## The run that the report quotes

```
DAV:   7    -0.763057298555E+03   -0.76665E-06   -0.37449E-04  1392   0.152E-01    0.345E-02
DAV:   8    -0.763057267217E+03    0.31339E-04   -0.39209E-04  1256   0.999E-02    0.232E-02
DAV:   9    -0.763057238110E+03    0.29106E-04   -0.83214E-05  1264   0.850E-02    0.841E-03
DAV:  10    -0.763057209368E+03    0.28742E-04   -0.20329E-05   760   0.290E-02    0.477E-03
DAV:  11    -0.763057214774E+03   -0.54060E-05   -0.28810E-06   528   0.257E-02    0.165E-03
DAV:  12    -0.763057217156E+03   -0.23821E-05   -0.20065E-06   528   0.200E-02    0.825E-04
DAV:  13    -0.763057217963E+03   -0.80660E-06   -0.16540E-06   504   0.175E-02
   1 F= -.76305722E+03 E0= -.76305722E+03  d E =-.176338E-17
```

```
  FREE ENERGIE OF THE ION-ELECTRON SYSTEM (eV)
  ---------------------------------------------------
  free  energy   TOTEN  =      -763.05721796 eV

  energy  without entropy=     -763.05721796  energy(sigma->0) =     -763.05721796
 POSITION                                       TOTAL-FORCE (eV/Angst)
 -----------------------------------------------------------------------------------
    -11.32629      0.59733     -4.86439         0.001138     -0.000746      0.012077
     -6.76320      0.59649     -4.79591         0.003521      0.000847      0.011845
     -2.20011      0.59565     -4.72743         0.000904      0.002070      0.012440
    -10.86264      2.46172     -1.02151         0.033537      0.037909      0.048435
     -6.29956      2.46088     -0.95303         0.000935     -0.002082     -0.007504
     -8.55605     -3.83781     -0.95595         0.003674     -0.009756     -0.002349
     -3.81589     -2.65710    -10.41788        -0.016632     -0.006443     -0.698648
     -6.12402      3.64209    -10.50338         0.015958      0.000116     -0.010260
     -8.38052     -2.65660    -10.50630         0.000737     -0.000593     -0.009088
     -3.29484     -0.79800     -6.60352         0.006467      0.007603      0.016922
    -12.42102     -0.79632     -6.74048         0.009078     -0.002418      0.002535
     -7.85793     -0.79716     -6.67200         0.003960     -0.002014      0.007908
     -2.60857     -0.64638     -5.33090        -0.012023      0.000061     -0.012864
    -11.73474     -0.64471     -5.46786        -0.010409      0.002096     -0.007417
     -7.17165     -0.64554     -5.39938        -0.011613      0.001565     -0.009468
    -11.06998      2.40150    -11.19404         0.029020      0.038457      0.139491
     -6.50689      2.40067    -11.12557        -0.011671     -0.005300     -0.008710
     -8.76339     -3.89802    -11.12849        -0.010120     -0.001984     -0.010404
     -9.94220      2.37796     -2.09221        -0.004818     -0.000595      0.003430
     -5.37911      2.37712     -2.02373        -0.006720      0.006566      0.015496
     -7.63561     -3.92157     -2.02665        -0.005895      0.004329      0.014297
    -12.20165      0.96508     -3.78466         0.004478     -0.003663     -0.000868
     -7.63857      0.96424     -3.71618         0.005611     -0.003190      0.000847
     -3.07548      0.96341     -3.64770         0.009559     -0.004145     -0.002031
     -2.35156     -1.33951     -2.60197         0.010460     -0.004432     -0.006994
    -11.47774     -1.33783     -2.73892         0.009917     -0.005372     -0.000061
     -6.91465     -1.33867     -2.67045         0.007834     -0.007600     -0.001534
     -4.52473     -2.03167     -3.74710         0.004648      0.007968     -0.004900
     -6.83132      4.26785     -3.81266         0.002998      0.008280     -0.001881
     -9.08781     -2.03084     -3.81558         0.003559      0.011110     -0.002054
    -11.56890      1.23521     -0.96695        -0.004619     -0.015992     -0.004513
     -7.00582      1.23438     -0.89847         0.003287     -0.002362      0.004041
     -2.44273      1.23354     -0.82999         0.005120      0.004768      0.002190
    -11.29589      1.66221     -5.75544         0.000537      0.003210     -0.010151
     -6.73280      1.66137     -5.68696        -0.002245      0.001088     -0.009379
     -8.98930     -4.63732     -5.68988         0.001985     -0.000999     -0.008726
    -10.04251      0.44787     -4.29168         0.001984     -0.003683     -0.011937
     -5.47942      0.44704     -4.22320        -0.000190     -0.003676     -0.014884
     -0.91633      0.44620     -4.15472         0.002583     -0.006607     -0.011977
     -4.87818     -2.77979     -1.13316        -0.014927      0.005791     -0.016638
     -7.18477      3.51974     -1.19872        -0.001885     -0.000591     -0.005811
     -9.44127     -2.77895     -1.20164        -0.004865      0.003624     -0.007364
     -2.38774     -0.84967     -7.68669        -0.012482      0.006885      0.004344
    -11.51392     -0.84800     -7.82365        -0.011669      0.009431      0.013353
     -6.95083     -0.84884     -7.75517        -0.009146      0.008550      0.007715
     -4.66109     -2.29479     -9.37326        -0.105683      0.053785      0.241543
     -6.96768      4.00473     -9.43881        -0.013963     -0.006485      0.026964
     -9.22417     -2.29396     -9.44173        -0.007100     -0.005257      0.025191
    -10.66292      1.67214     -8.48591        -0.005346      0.017447      0.001296
     -6.09984      1.67131     -8.41743        -0.012168      0.001199     -0.001286
     -8.35633     -4.62738     -8.42035        -0.001850      0.004894      0.004148
    -12.94038      0.99047     -9.59494        -0.012302      0.016753      0.011611
     -8.37729      0.98963     -9.52646        -0.009915      0.018884      0.006150
     -3.81420      0.98880     -9.45798        -0.009095      0.008421      0.005325
     -3.96307     -2.03943     -6.55106         0.001624     -0.003975     -0.007505
     -6.26965      4.26010     -6.61662         0.001979      0.000961     -0.001670
     -8.52615     -2.03859     -6.61954         0.003436      0.000533     -0.002860
     -3.74927     -1.59040    -11.33478        -0.002850     -0.102415      0.175775
    -12.87544     -1.58872    -11.47174        -0.000607      0.004011     -0.009401
     -8.31236     -1.58956    -11.40326         0.000491      0.007714     -0.009649
     -9.37661      3.47897    -10.00429         0.086017     -0.016451      0.085894
     -4.81352      3.47814     -9.93581         0.012527     -0.014143     -0.006685
     -7.07002     -2.82055     -9.93873         0.024375     -0.009452     -0.001974
    -13.34663      0.23979     -6.97127        -0.005514      0.001299     -0.006250
     -8.78354      0.23896     -6.90279        -0.005867     -0.001184     -0.007057
     -4.22045      0.23812     -6.83431        -0.003638     -0.007732     -0.006683
     -9.33784      3.64448     -4.41571         0.007405     -0.006032      0.015970
     -4.77475      3.64364     -4.34723         0.008021     -0.006725      0.004379
     -7.03125     -2.65504     -4.35015         0.008704     -0.005607      0.007495
     -4.39859     -0.50170     -2.20478        -0.006109     -0.008338      0.029876
     -6.70518      5.79782     -2.27033        -0.021692      0.003015      0.013001
     -8.96167     -0.50087     -2.27325        -0.018604      0.007174      0.010841
    -10.94185      0.37645    -10.17607         0.002886      0.004940     -0.040336
     -6.37876      0.37561    -10.10759         0.008943     -0.001344     -0.010956
     -1.81567      0.37478    -10.03912         0.006136     -0.006621     -0.018352
     -6.35277     -3.81712     -7.92921        -0.015170     -0.021517      0.011486
     -8.65936      2.48240     -7.99477         0.039137     -0.016625      0.033289
     -4.09627      2.48157     -7.92629         0.014228      0.010795      0.001479
 -----------------------------------------------------------------------------------
    total drift:                               -0.012006      0.012826     -0.022636
```

## Frequencies at the wave vectors that the supercell holds, in THz

(0.333, −0.333, 0.000): 1.20 1.29 1.53 1.63 1.77 1.81 2.12 2.17 2.30 2.42 2.47 2.63 2.80 2.92 3.09 3.23 3.38 3.48 3.66 3.71 3.82 3.91 4.24 4.48 4.68 5.00 5.22 5.29 5.59 5.77 6.20 6.44 6.99 7.08 7.92 8.20 8.65 8.76 8.89 9.00 9.11 9.20 9.37 9.70 10.17 10.65 11.36 11.46 11.64 12.14 13.26 13.38 14.16 14.28 14.57 14.70 16.30 16.36 17.23 17.31 18.43 18.48 21.95 22.03 23.76 23.88 27.78 28.35 29.36 29.67 30.47 30.67 30.94 31.18 31.53 31.79 33.33 33.57

Further known sources of error: the form of the fit or interpolation; the phonons' missing dipole–dipole term.
